# Inelastic neutron scattering: CsZnCuF4, polymorph S32

The nominal charges in CsZnCuF4 are Cs +1, Zn +2, Cu +1 and F -1.

Inelastic neutron scattering of polymorph S32: peaks of a powder's coherent one-phonon spectrum at 20 K, from the learned potential's phonons, averaged over Q from 2 to 10 1/Å
A peak is a bin, 1.01 meV wide, that stands over three combined standard errors above the dip between it and any higher one. The search starts after the first bin that lies wholly above 0.1 THz, and at most the ten highest are listed.
| Energy (meV) | THz | S (fm² per meV and atom) | Standard error of S over ten batches of directions |
| --- | --- | --- | --- |
| 6.6 | 1.59 | 0.2542 | ±0.0036 |
| 19.7 | 4.77 | 0.0933 | ±0.0011 |
| 22.8 | 5.51 | 0.0803 | ±0.0010 |
| 24.8 | 6.00 | 0.0803 | ±0.0020 |
| 30.9 | 7.46 | 0.0663 | ±0.0011 |
| 34.9 | 8.44 | 0.0441 | ±0.0008 |
| 36.9 | 8.93 | 0.0354 | ±0.0006 |
| 40.0 | 9.67 | 0.0331 | ±0.0003 |
| 46.1 | 11.14 | 0.0202 | ±0.0006 |
| 54.2 | 13.09 | 0.0209 | ±0.0006 |

Limits and warnings
The bars cover the sampling alone. Incoherent scattering, absorption, scattering by several phonons and the modes' widths are left out, as is which Q and E an instrument can reach.
For these phonons DFT's structure of S32 was relaxed afresh in the learned potential, which changed it by 3.3% in volume and up to 1.06 Å in an atom's place. The phonons are those of the result, which can differ from the search's structure too.
With the force constants interpolated between the supercell's own wave vectors, S32 has imaginary modes down to 0.13i THz, which are left out of any sum that meets them. At q = (0, −1/6, −1/6) in the conventional cell's reciprocal axes, interpolation gives 0.13i THz, and a supercell that holds that wave vector gives 0.22 THz. So that mode is an artefact of the interpolation.
In S32 57% of the rms force at 600 K isn't harmonic, so its values at that temperature and above are rough.
For Cs in S32 44% of the rms force isn't harmonic at 300 K, so that element's motion is rough from there.
No separate long-range electric term is added to the phonons, so the splitting of longitudinal from transverse optical modes is missing at Γ and rough near it.

Wall time and hardware
The phonons, the pair distributions and the neutron spectra together, in the learned potential, for S32 (56 atoms in the cell): 48 s on one H100 and 20 CPU cores, both shared with up to five other calculations.
